# Thermal expansion and heat capacity: Fr3Pd5, polymorph S57

Fr3Pd5 is treated as an alloy, with no charges.

The potential here is PET-MAD (pet-mad-s v1.6.0), an open one that learned r²SCAN and covers these elements. It has no spin–orbit coupling, and no bar covers that. Fr is given a mass of 223.02, and the heat and damage of radioactive decay are left out.

## Polymorph S57

The structure (P1, 16 atoms) was taken from DFT and relaxed again in PET-MAD, since phonons need a structure at rest in the forces that are used. Its volume went from 35.414 to 36.306 Å³ per atom, a change of 2.5%, and the furthest that an atom moved within the cell was 0.182 Å. The conventional cell is then a = 5.223, b = 9.732 and c = 11.548 Å, with α = 89.9°, β = 81.7° and γ = 90.3°.

The force constants come from moving each of the 16 atoms of the primitive cell by ±0.02 Å along three axes, in a supercell of 160 atoms whose shortest repeat is 19.3 Å. On a mesh of 16×8×8 wave vectors, which avoids Γ, the frequencies reach 7.24 THz and average 2.89 THz. The lowest is 0.15 THz, so none is imaginary.

The harmonic modes give the following.

| T (K) | Heat capacity at a fixed cell (J/(K mol of atoms)) | Vibrational entropy (J/(K mol of atoms)) |
| --- | --- | --- |
| 50 | 14.65 | 12.71 |
| 100 | 20.63 | 25.07 |
| 150 | 22.74 | 33.90 |
| 200 | 23.63 | 40.58 |
| 250 | 24.08 | 45.91 |
| 300 | 24.34 | 50.32 |
| 350 | 24.49 | 54.09 |
| 400 | 24.60 | 57.36 |
| 450 | 24.67 | 60.27 |
| 500 | 24.72 | 62.87 |
| 600 | 24.79 | 67.38 |
| 700 | 24.83 | 71.21 |
| 800 | 24.86 | 74.52 |
| 900 | 24.87 | 77.45 |
| 1000 | 24.89 | 80.07 |

As a test, six supercells were drawn from the harmonic phonons' own distribution of displacements, with zero-point motion. This is the rms force that the harmonic constants miss in them, as a share of the whole, at the first of 100, 300 and 600 K where it passes 40%. A large share need not shift an element's mean frequency much.

| T (K) | All atoms of S57 | Pd | Fr |
| --- | --- | --- | --- |
| 100 | 22% | 18% | 41% |
| 600 | 43% | 39% | 63% |

Polymorph S57's thermal expansion couldn't be calculated. To first order, warming to 300 K would strain it by 0.6% in the mean and 4.1% along one direction, and that theory is used only up to 1.7% and 3%. In S57 43% of the rms force at 600 K isn't harmonic, so its values at that temperature and above are rough. For Fr in S57 41% of the rms force isn't harmonic at 100 K, so that element's motion is rough from there. Values above room temperature assume that the phase survives. The electrons' heat capacity is left out.
